# A search for the first decomposition for F1-1: KRbTa3AuO9

Its self-consistent runs, the preliminary ones and those for corrections included. Energies and band edges depend on the cutoff and k-points, and different programs and functionals share no zero
| Program | Functional | Cutoff (eV) | Cell | Å³/atom | k-points | Energy (eV) | Pressure (GPa) | Largest force (eV/Å) |
| --- | --- | --- | --- | --- | --- | --- | --- | --- |
| VASP | r2scan+rvv10 (spin) | 500 | Au4O6 | 13.332 | 12 | −233.86840 |  | 0.1084 |
| VASP | r2scan+rvv10 | 600 | Au4O6 | 12.980 | 10 | −233.91431 | 0.124 | 0.0069 |
| VASP | r2scan+rvv10 | 600 | Au4O6 | 12.980 | 44 | −233.91464 | 0.138 | 0.0080 |
| VASP | r2scan+rvv10 (spin) | 500 | K4Ta8O22 | 12.392 | 4 | −669.77769 |  | 0.0743 |
| VASP | r2scan+rvv10 | 600 | K4Ta8O22 | 12.300 | 4 | −669.82407 | 0.037 | 0.0143 |
| VASP | r2scan+rvv10 | 600 | K4Ta8O22 | 12.300 | 10 | −669.82585 | 0.021 | 0.0152 |
| VASP | r2scan+rvv10 (spin) | 500 | Rb1Ta1O3 | 13.337 | 14 | −98.36194 |  | 0.2224 |
| VASP | r2scan+rvv10 | 600 | Rb1Ta1O3 | 13.127 | 12 | −98.37340 | 0.138 | 0.0245 |
| VASP | r2scan+rvv10 | 600 | Rb1Ta1O3 | 13.127 | 40 | −98.37853 | 0.097 | 0.0730 |
| VASP | r2scan+rvv10 (spin) | 500 | Rb4Ta4O12 | 16.661 | 8 | −393.30825 |  | 0.1655 |
| VASP | r2scan+rvv10 | 600 | Rb4Ta4O12 | 16.462 | 6 | −393.33795 | 0.108 | 0.0112 |
| VASP | r2scan+rvv10 | 600 | Rb4Ta4O12 | 16.462 | 23 | −393.33869 | −0.018 | 0.0118 |
| VASP | r2scan+rvv10 (spin) | 500 | Rb1Au5 | 22.385 | 9 | −263.81572 |  | 0.0000 |
| VASP | r2scan+rvv10 | 600 | Rb1Au5 | 21.437 | 12 | −264.07600 | −0.016 | 0.0000 |
| VASP | r2scan+rvv10 (spin) | 500 | Rb1Au5 | 21.437 | 28 | −264.06848 |  | 0.0000 |
| VASP | r2scan+rvv10 | 500 | Rb1Au5 | 21.437 | 28 | −264.06847 |  | 0.0000 |
| VASP | r2scan+rvv10 | 600 | Rb1Au5 | 21.437 | 40 | −264.10964 | −0.088 | 0.0000 |
| VASP | r2scan+rvv10 | 600 | Rb1Au5 | 21.576 | 40 | −264.13884 | −0.081 | 0.0000 |
| VASP | r2scan+rvv10 (spin) | 500 | Ta3Au2 | 17.547 | 12 | −251.80914 |  | 0.2391 |
| VASP | r2scan+rvv10 | 600 | Ta3Au2 | 17.354 | 18 | −251.91512 | 0.185 | 0.0170 |
| VASP | r2scan+rvv10 (spin) | 500 | Ta3Au2 | 17.354 | 35 | −251.84694 |  | 0.1275 |
| VASP | r2scan+rvv10 | 500 | Ta3Au2 | 17.354 | 35 | −251.84694 |  | 0.1266 |
| VASP | r2scan+rvv10 | 600 | Ta3Au2 | 17.354 | 65 | −251.88450 | 0.224 | 0.0847 |
| VASP | r2scan+rvv10 (spin) | 500 | K1Ta1O3 | 12.738 | 10 | −91.10489 |  | 0.0000 |
| VASP | r2scan+rvv10 | 600 | K1Ta1O3 | 12.627 | 8 | −91.10720 | 0.061 | 0.0000 |
| VASP | r2scan+rvv10 | 600 | K1Ta1O3 | 12.627 | 28 | −91.11709 | 0.030 | 0.0000 |
| VASP | r2scan+rvv10 (spin) | 500 | Rb6Ta16O42 | 13.918 | 4 | −1343.86435 |  | 0.2338 |
| VASP | r2scan+rvv10 | 600 | Rb6Ta16O42 | 13.836 | 6 | −1343.94739 | 0.024 | 0.0087 |
| VASP | r2scan+rvv10 (spin) | 500 | Rb6Ta16O42 | 13.836 | 6 | −1343.98692 |  | 0.0523 |
| VASP | r2scan+rvv10 | 500 | Rb6Ta16O42 | 13.836 | 6 | −1343.98692 |  | 0.0535 |
| VASP | r2scan+rvv10 (spin) | 500 | Rb6Ta16O42 | 13.836 | 7 | −1343.98694 |  | 0.0531 |
| VASP | r2scan+rvv10 (spin) | 500 | Rb6Ta16O42 | 13.836 | 6 | −1343.98692 |  | 0.0553 |
| VASP | r2scan+rvv10 (spin) | 500 | Rb6Ta16O42 | 13.836 | 14 | −1343.98569 |  | 0.0499 |
| VASP | r2scan+rvv10 (spin) | 500 | Rb6Ta16O42 | 13.836 | 6 | −1343.98694 |  | 0.0524 |
| VASP | r2scan+rvv10 | 600 | Rb6Ta16O42 | 13.836 | 15 | −1343.98808 | −0.001 | 0.0190 |
| VASP | r2scan+rvv10 (spin) | 500 | Ta1Au4 | 17.608 | 10 | −248.61798 |  | 0.0952 |
| VASP | r2scan+rvv10 | 600 | Ta1Au4 | 17.156 | 21 | −248.81969 | 0.207 | 0.0123 |
| VASP | r2scan+rvv10 (spin) | 500 | Ta1Au4 | 17.156 | 35 | −248.71392 |  | 0.0993 |
| VASP | r2scan+rvv10 | 500 | Ta1Au4 | 17.156 | 35 | −248.71393 |  | 0.0840 |
| VASP | r2scan+rvv10 | 600 | Ta1Au4 | 17.156 | 65 | −248.74686 | 0.844 | 0.0377 |
